# Phonons of S226 in DFT: CaSm5Po4P3

Calculated with VASP (r²SCAN+rVV10) and phonopy.

## The displacements

| Run | Atom | Displacement (Å) | Energy above the undisplaced cell (meV) | Restoring force over displacement (eV/Å²) | Electronic steps |
| --- | --- | --- | --- | --- | --- |
| 1 | P 1 | 0.0200 0.0000 −0.0000 | 1.09 | 5.508 | 19 |
| 2 | P 1 | 0.0002 0.0200 0.0000 | 1.18 | 5.955 | 23 |
| 3 | P 1 | 0.0016 0.0045 0.0194 | 1.32 | 6.238 | 40 |
| 4 | P 2 | 0.0200 0.0000 −0.0000 | 0.95 | 5.091 | 18 |
| 5 | P 2 | 0.0002 0.0200 0.0000 | 1.05 | 6.112 | 35 |
| 6 | P 2 | 0.0016 0.0045 0.0194 | 1.33 | 6.525 | 17 |
| 7 | P 3 | 0.0200 0.0000 −0.0000 | 0.88 | 5.357 | 21 |
| 8 | P 3 | 0.0002 0.0200 0.0000 | 1.22 | 6.147 | 17 |
| 9 | P 3 | 0.0016 0.0045 0.0194 | 1.25 | 6.151 | 25 |
| 10 | P 4 | 0.0200 0.0000 −0.0000 | 1.43 | 6.864 | 15 |
| 11 | P 4 | 0.0002 0.0200 0.0000 | 1.20 | 6.358 | 17 |
| 12 | P 4 | 0.0016 0.0045 0.0194 | 1.14 | 5.586 | 18 |
| 13 | P 5 | 0.0200 0.0000 −0.0000 | 1.03 | 5.085 | 31 |
| 14 | P 5 | 0.0002 0.0200 0.0000 | 1.23 | 6.220 | 15 |
| 15 | P 5 | 0.0016 0.0045 0.0194 | 1.26 | 7.064 | 11 |
| 16 | P 6 | 0.0200 0.0000 −0.0000 | 1.08 | 4.867 | 11 |
| 17 | P 6 | 0.0002 0.0200 0.0000 | 1.29 | 6.453 | 17 |
| 18 | P 6 | 0.0016 0.0045 0.0194 | 1.17 | 6.954 | 23 |
| 19 | P 7 | 0.0200 0.0000 −0.0000 | 0.88 | 5.072 | 11 |
| 20 | P 7 | 0.0002 0.0200 0.0000 | 1.25 | 6.170 | 22 |
| 21 | P 7 | 0.0016 0.0045 0.0194 | 1.18 | 6.088 | 40 |
| 22 | P 8 | 0.0200 0.0000 −0.0000 | 1.10 | 5.155 | 21 |
| 23 | P 8 | 0.0002 0.0200 0.0000 | 1.15 | 5.825 | 19 |
| 24 | P 8 | 0.0016 0.0045 0.0194 | 1.15 | 5.921 | 17 |
| 25 | P 9 | 0.0200 0.0000 −0.0000 | 0.97 | 5.306 | 18 |
| 26 | P 9 | 0.0002 0.0200 0.0000 | 1.37 | 6.327 | 24 |
| 27 | P 9 | 0.0016 0.0045 0.0194 | 1.50 | 7.127 | 11 |
| 28 | Ca 10 | 0.0200 0.0000 −0.0000 | 0.64 | 3.255 | 5 |
| 29 | Ca 10 | 0.0002 0.0200 0.0000 | 0.82 | 3.764 | 17 |
| 30 | Ca 10 | 0.0016 0.0045 0.0194 | 0.94 | 4.534 | 18 |
| 31 | Ca 11 | 0.0200 0.0000 −0.0000 | 0.69 | 3.421 | 11 |
| 32 | Ca 11 | 0.0002 0.0200 0.0000 | 0.94 | 4.235 | 15 |
| 33 | Ca 11 | 0.0016 0.0045 0.0194 | 1.10 | 5.086 | 17 |
| 34 | Ca 12 | 0.0200 0.0000 −0.0000 | 0.86 | 4.716 | 18 |
| 35 | Ca 12 | 0.0002 0.0200 0.0000 | 0.86 | 4.248 | 29 |
| 36 | Ca 12 | 0.0016 0.0045 0.0194 | 0.92 | 4.296 | 16 |
| 37 | Sm 13 | 0.0200 0.0000 −0.0000 | 1.32 | 5.186 | 18 |
| 38 | Sm 13 | 0.0002 0.0200 0.0000 | 1.18 | 6.243 | 12 |
| 39 | Sm 13 | 0.0016 0.0045 0.0194 | 1.72 | 8.448 | 11 |
| 40 | Sm 14 | 0.0200 0.0000 −0.0000 | 1.49 | 7.338 | 11 |
| 41 | Sm 14 | 0.0002 0.0200 0.0000 | 1.60 | 6.467 | 15 |
| 42 | Sm 14 | 0.0016 0.0045 0.0194 | 1.26 | 5.901 | 40 |
| 43 | Sm 15 | 0.0200 0.0000 −0.0000 | 1.14 | 6.673 | 5 |
| 44 | Sm 15 | 0.0002 0.0200 0.0000 | 1.52 | 6.917 | 11 |
| 45 | Sm 15 | 0.0016 0.0045 0.0194 | 1.08 | 5.892 | 17 |
| 46 | Sm 16 | 0.0200 0.0000 −0.0000 | 1.18 | 6.031 | 11 |
| 47 | Sm 16 | 0.0002 0.0200 0.0000 | 1.45 | 6.050 | 17 |
| 48 | Sm 16 | 0.0016 0.0045 0.0194 | 0.95 | 5.898 | 21 |
| 49 | Sm 17 | 0.0200 0.0000 −0.0000 | 1.32 | 6.778 | 21 |
| 50 | Sm 17 | 0.0002 0.0200 0.0000 | 1.48 | 6.471 | 11 |
| 51 | Sm 17 | 0.0016 0.0045 0.0194 | 1.57 | 7.442 | 11 |
| 52 | Sm 18 | 0.0200 0.0000 −0.0000 | 1.20 | 5.528 | 15 |
| 53 | Sm 18 | 0.0002 0.0200 0.0000 | 1.17 | 5.859 | 19 |
| 54 | Sm 18 | 0.0016 0.0045 0.0194 | 1.72 | 8.021 | 10 |
| 55 | Sm 19 | 0.0200 0.0000 −0.0000 | 1.03 | 4.948 | 11 |
| 56 | Sm 19 | 0.0002 0.0200 0.0000 | 1.21 | 6.674 | 5 |
| 57 | Sm 19 | 0.0016 0.0045 0.0194 | 1.60 | 7.947 | 18 |
| 58 | Sm 20 | 0.0200 0.0000 −0.0000 | 1.61 | 7.975 | 10 |
| 59 | Sm 20 | 0.0002 0.0200 0.0000 | 1.16 | 6.670 | 23 |
| 60 | Sm 20 | 0.0016 0.0045 0.0194 | 1.30 | 5.591 | 17 |
| 61 | Sm 21 | 0.0200 0.0000 −0.0000 | 1.56 | 7.298 | 5 |
| 62 | Sm 21 | 0.0002 0.0200 0.0000 | 1.09 | 6.191 | 18 |
| 63 | Sm 21 | 0.0016 0.0045 0.0194 | 1.30 | 6.259 | 45 |
| 64 | Sm 22 | 0.0200 0.0000 −0.0000 | 0.82 | 6.410 | 11 |
| 65 | Sm 22 | 0.0002 0.0200 0.0000 | 0.75 | 5.872 | 18 |
| 66 | Sm 22 | 0.0016 0.0045 0.0194 | 0.94 | 5.708 | 26 |
| 67 | Sm 23 | 0.0200 0.0000 −0.0000 | 0.99 | 4.792 | 16 |
| 68 | Sm 23 | 0.0002 0.0200 0.0000 | 1.20 | 6.235 | 5 |
| 69 | Sm 23 | 0.0016 0.0045 0.0194 | 1.56 | 6.924 | 18 |
| 70 | Sm 24 | 0.0200 0.0000 −0.0000 | 1.16 | 5.558 | 14 |
| 71 | Sm 24 | 0.0002 0.0200 0.0000 | 1.15 | 5.946 | 20 |
| 72 | Sm 24 | 0.0016 0.0045 0.0194 | 1.77 | 7.598 | 14 |
| 73 | Sm 25 | 0.0200 0.0000 −0.0000 | 1.36 | 7.402 | 19 |
| 74 | Sm 25 | 0.0002 0.0200 0.0000 | 1.38 | 6.783 | 11 |
| 75 | Sm 25 | 0.0016 0.0045 0.0194 | 1.19 | 6.344 | 40 |
| 76 | Sm 26 | 0.0200 0.0000 −0.0000 | 1.32 | 6.082 | 17 |
| 77 | Sm 26 | 0.0002 0.0200 0.0000 | 1.46 | 7.035 | 19 |
| 78 | Sm 26 | 0.0016 0.0045 0.0194 | 1.27 | 6.874 | 18 |
| 79 | Sm 27 | 0.0200 0.0000 −0.0000 | 1.08 | 6.103 | 12 |
| 80 | Sm 27 | 0.0002 0.0200 0.0000 | 1.32 | 6.195 | 27 |
| 81 | Sm 27 | 0.0016 0.0045 0.0194 | 1.15 | 5.949 | 20 |
| 82 | Po 28 | 0.0200 0.0000 −0.0000 | 0.39 | 2.375 | 17 |
| 83 | Po 28 | 0.0002 0.0200 0.0000 | 0.87 | 4.250 | 17 |
| 84 | Po 28 | 0.0016 0.0045 0.0194 | 1.13 | 6.239 | 11 |
| 85 | Po 29 | 0.0200 0.0000 −0.0000 | 1.51 | 7.533 | 20 |
| 86 | Po 29 | 0.0002 0.0200 0.0000 | 1.29 | 5.855 | 19 |
| 87 | Po 29 | 0.0016 0.0045 0.0194 | 1.03 | 5.082 | 18 |
| 88 | Po 30 | 0.0200 0.0000 −0.0000 | 1.54 | 6.197 | 18 |
| 89 | Po 30 | 0.0002 0.0200 0.0000 | 0.83 | 6.039 | 17 |
| 90 | Po 30 | 0.0016 0.0045 0.0194 | 1.69 | 6.219 | 22 |
| 91 | Po 31 | 0.0200 0.0000 −0.0000 | 0.82 | 4.879 | 22 |
| 92 | Po 31 | 0.0002 0.0200 0.0000 | 0.97 | 4.576 | 20 |
| 93 | Po 31 | 0.0016 0.0045 0.0194 | 1.22 | 5.592 | 17 |
| 94 | Po 32 | 0.0200 0.0000 −0.0000 | 1.10 | 4.654 | 11 |
| 95 | Po 32 | 0.0002 0.0200 0.0000 | 1.18 | 4.224 | 17 |
| 96 | Po 32 | 0.0016 0.0045 0.0194 | 1.02 | 5.714 | 16 |
| 97 | Po 33 | 0.0200 0.0000 −0.0000 | 1.65 | 7.782 | 15 |
| 98 | Po 33 | 0.0002 0.0200 0.0000 | 0.85 | 5.275 | 40 |
| 99 | Po 33 | 0.0016 0.0045 0.0194 | 0.64 | 4.057 | 15 |
| 100 | Po 34 | 0.0200 0.0000 −0.0000 | 0.99 | 6.150 | 40 |
| 101 | Po 34 | 0.0002 0.0200 0.0000 | 1.38 | 6.336 | 12 |
| 102 | Po 34 | 0.0016 0.0045 0.0194 | 0.74 | 6.910 | 22 |
| 103 | Po 35 | 0.0200 0.0000 −0.0000 | 1.53 | 5.914 | 18 |
| 104 | Po 35 | 0.0002 0.0200 0.0000 | 1.26 | 5.228 | 18 |
| 105 | Po 35 | 0.0016 0.0045 0.0194 | 0.84 | 4.256 | 17 |
| 106 | Po 36 | 0.0200 0.0000 −0.0000 | 1.14 | 5.069 | 17 |
| 107 | Po 36 | 0.0002 0.0200 0.0000 | 0.70 | 4.565 | 12 |
| 108 | Po 36 | 0.0016 0.0045 0.0194 | 1.27 | 4.987 | 17 |
| 109 | Po 37 | 0.0200 0.0000 −0.0000 | 1.64 | 7.350 | 15 |
| 110 | Po 37 | 0.0002 0.0200 0.0000 | 1.28 | 6.052 | 19 |
| 111 | Po 37 | 0.0016 0.0045 0.0194 | 1.12 | 4.650 | 40 |
| 112 | Po 38 | 0.0200 0.0000 −0.0000 | 1.10 | 6.018 | 11 |
| 113 | Po 38 | 0.0002 0.0200 0.0000 | 1.15 | 5.035 | 11 |
| 114 | Po 38 | 0.0016 0.0045 0.0194 | 1.00 | 4.707 | 40 |
| 115 | Po 39 | 0.0200 0.0000 −0.0000 | 1.20 | 5.330 | 11 |
| 116 | Po 39 | 0.0002 0.0200 0.0000 | 0.68 | 4.163 | 16 |
| 117 | Po 39 | 0.0016 0.0045 0.0194 | 0.96 | 5.247 | 14 |
| 118 | P 1 | −0.0200 −0.0000 0.0000 | 1.14 | 5.573 | 17 |
| 119 | P 1 | −0.0002 −0.0200 −0.0000 | 1.21 | 5.909 | 15 |
| 120 | P 1 | −0.0016 −0.0045 −0.0194 | 1.17 | 6.215 | 40 |
| 121 | P 2 | −0.0200 −0.0000 0.0000 | 1.13 | 5.184 | 14 |
| 122 | P 2 | −0.0002 −0.0200 −0.0000 | 1.35 | 6.002 | 11 |
| 123 | P 2 | −0.0016 −0.0045 −0.0194 | 1.30 | 6.536 | 16 |
| 124 | P 3 | −0.0200 −0.0000 0.0000 | 1.30 | 5.490 | 21 |
| 125 | P 3 | −0.0002 −0.0200 −0.0000 | 1.23 | 6.125 | 16 |
| 126 | P 3 | −0.0016 −0.0045 −0.0194 | 1.23 | 6.209 | 5 |
| 127 | P 4 | −0.0200 −0.0000 0.0000 | 1.30 | 6.798 | 18 |
| 128 | P 4 | −0.0002 −0.0200 −0.0000 | 1.35 | 6.368 | 16 |
| 129 | P 4 | −0.0016 −0.0045 −0.0194 | 1.08 | 5.526 | 11 |
| 130 | P 5 | −0.0200 −0.0000 0.0000 | 1.01 | 5.017 | 10 |
| 131 | P 5 | −0.0002 −0.0200 −0.0000 | 1.28 | 6.203 | 17 |
| 132 | P 5 | −0.0016 −0.0045 −0.0194 | 1.56 | 7.033 | 11 |
| 133 | P 6 | −0.0200 −0.0000 0.0000 | 0.89 | 4.939 | 5 |
| 134 | P 6 | −0.0002 −0.0200 −0.0000 | 1.27 | 6.382 | 23 |
| 135 | P 6 | −0.0016 −0.0045 −0.0194 | 1.62 | 6.974 | 22 |
| 136 | P 7 | −0.0200 −0.0000 0.0000 | 1.16 | 5.167 | 21 |
| 137 | P 7 | −0.0002 −0.0200 −0.0000 | 1.21 | 6.109 | 22 |
| 138 | P 7 | −0.0016 −0.0045 −0.0194 | 1.24 | 6.007 | 40 |
| 139 | P 8 | −0.0200 −0.0000 0.0000 | 0.97 | 5.164 | 36 |
| 140 | P 8 | −0.0002 −0.0200 −0.0000 | 1.18 | 5.841 | 17 |
| 141 | P 8 | −0.0016 −0.0045 −0.0194 | 1.22 | 5.929 | 11 |
| 142 | P 9 | −0.0200 −0.0000 0.0000 | 1.15 | 5.244 | 11 |
| 143 | P 9 | −0.0002 −0.0200 −0.0000 | 1.17 | 6.400 | 11 |
| 144 | P 9 | −0.0016 −0.0045 −0.0194 | 1.37 | 7.242 | 11 |
| 145 | Ca 10 | −0.0200 −0.0000 0.0000 | 0.66 | 3.287 | 23 |
| 146 | Ca 10 | −0.0002 −0.0200 −0.0000 | 0.71 | 3.730 | 21 |
| 147 | Ca 10 | −0.0016 −0.0045 −0.0194 | 0.89 | 4.548 | 18 |
| 148 | Ca 11 | −0.0200 −0.0000 0.0000 | 0.68 | 3.422 | 11 |
| 149 | Ca 11 | −0.0002 −0.0200 −0.0000 | 0.79 | 4.257 | 17 |
| 150 | Ca 11 | −0.0016 −0.0045 −0.0194 | 0.97 | 5.218 | 17 |
| 151 | Ca 12 | −0.0200 −0.0000 0.0000 | 1.01 | 4.753 | 21 |
| 152 | Ca 12 | −0.0002 −0.0200 −0.0000 | 0.84 | 4.204 | 16 |
| 153 | Ca 12 | −0.0016 −0.0045 −0.0194 | 0.81 | 4.302 | 11 |
| 154 | Sm 13 | −0.0200 −0.0000 0.0000 | 0.74 | 5.121 | 17 |
| 155 | Sm 13 | −0.0002 −0.0200 −0.0000 | 1.35 | 6.194 | 12 |
| 156 | Sm 13 | −0.0016 −0.0045 −0.0194 | 1.61 | 8.229 | 11 |
| 157 | Sm 14 | −0.0200 −0.0000 0.0000 | 1.45 | 7.353 | 16 |
| 158 | Sm 14 | −0.0002 −0.0200 −0.0000 | 1.01 | 6.493 | 18 |
| 159 | Sm 14 | −0.0016 −0.0045 −0.0194 | 1.13 | 6.056 | 40 |
| 160 | Sm 15 | −0.0200 −0.0000 0.0000 | 1.52 | 6.633 | 11 |
| 161 | Sm 15 | −0.0002 −0.0200 −0.0000 | 1.25 | 6.911 | 10 |
| 162 | Sm 15 | −0.0016 −0.0045 −0.0194 | 1.27 | 5.828 | 11 |
| 163 | Sm 16 | −0.0200 −0.0000 0.0000 | 1.23 | 6.031 | 16 |
| 164 | Sm 16 | −0.0002 −0.0200 −0.0000 | 0.98 | 6.057 | 11 |
| 165 | Sm 16 | −0.0016 −0.0045 −0.0194 | 1.42 | 5.956 | 11 |
| 166 | Sm 17 | −0.0200 −0.0000 0.0000 | 1.36 | 6.627 | 11 |
| 167 | Sm 17 | −0.0002 −0.0200 −0.0000 | 1.12 | 6.523 | 16 |
| 168 | Sm 17 | −0.0016 −0.0045 −0.0194 | 1.40 | 7.463 | 21 |
| 169 | Sm 18 | −0.0200 −0.0000 0.0000 | 1.00 | 5.462 | 20 |
| 170 | Sm 18 | −0.0002 −0.0200 −0.0000 | 1.16 | 5.792 | 18 |
| 171 | Sm 18 | −0.0016 −0.0045 −0.0194 | 1.47 | 7.913 | 11 |
| 172 | Sm 19 | −0.0200 −0.0000 0.0000 | 0.94 | 4.911 | 10 |
| 173 | Sm 19 | −0.0002 −0.0200 −0.0000 | 1.45 | 6.559 | 18 |
| 174 | Sm 19 | −0.0016 −0.0045 −0.0194 | 1.59 | 8.027 | 15 |
| 175 | Sm 20 | −0.0200 −0.0000 0.0000 | 1.57 | 7.948 | 10 |
| 176 | Sm 20 | −0.0002 −0.0200 −0.0000 | 1.51 | 6.684 | 10 |
| 177 | Sm 20 | −0.0016 −0.0045 −0.0194 | 0.94 | 5.701 | 11 |
| 178 | Sm 21 | −0.0200 −0.0000 0.0000 | 1.41 | 7.523 | 19 |
| 179 | Sm 21 | −0.0002 −0.0200 −0.0000 | 1.39 | 6.166 | 18 |
| 180 | Sm 21 | −0.0016 −0.0045 −0.0194 | 1.20 | 6.215 | 40 |
| 181 | Sm 22 | −0.0200 −0.0000 0.0000 | 1.75 | 6.430 | 17 |
| 182 | Sm 22 | −0.0002 −0.0200 −0.0000 | 1.61 | 5.880 | 15 |
| 183 | Sm 22 | −0.0016 −0.0045 −0.0194 | 1.36 | 5.676 | 12 |
| 184 | Sm 23 | −0.0200 −0.0000 0.0000 | 0.93 | 4.797 | 14 |
| 185 | Sm 23 | −0.0002 −0.0200 −0.0000 | 1.32 | 6.330 | 10 |
| 186 | Sm 23 | −0.0016 −0.0045 −0.0194 | 1.20 | 6.869 | 11 |
| 187 | Sm 24 | −0.0200 −0.0000 0.0000 | 1.08 | 5.579 | 11 |
| 188 | Sm 24 | −0.0002 −0.0200 −0.0000 | 1.23 | 5.991 | 11 |
| 189 | Sm 24 | −0.0016 −0.0045 −0.0194 | 1.26 | 7.711 | 25 |
| 190 | Sm 25 | −0.0200 −0.0000 0.0000 | 1.59 | 7.410 | 22 |
| 191 | Sm 25 | −0.0002 −0.0200 −0.0000 | 1.33 | 6.787 | 27 |
| 192 | Sm 25 | −0.0016 −0.0045 −0.0194 | 1.37 | 6.468 | 40 |
| 193 | Sm 26 | −0.0200 −0.0000 0.0000 | 1.12 | 6.062 | 11 |
| 194 | Sm 26 | −0.0002 −0.0200 −0.0000 | 1.36 | 7.008 | 22 |
| 195 | Sm 26 | −0.0016 −0.0045 −0.0194 | 1.49 | 6.885 | 5 |
| 196 | Sm 27 | −0.0200 −0.0000 0.0000 | 1.38 | 6.095 | 11 |
| 197 | Sm 27 | −0.0002 −0.0200 −0.0000 | 1.17 | 6.201 | 11 |
| 198 | Sm 27 | −0.0016 −0.0045 −0.0194 | 1.23 | 5.942 | 17 |
| 199 | Po 28 | −0.0200 −0.0000 0.0000 | 0.58 | 2.454 | 18 |
| 200 | Po 28 | −0.0002 −0.0200 −0.0000 | 0.82 | 4.244 | 16 |
| 201 | Po 28 | −0.0016 −0.0045 −0.0194 | 1.37 | 6.279 | 11 |
| 202 | Po 29 | −0.0200 −0.0000 0.0000 | 1.49 | 7.441 | 21 |
| 203 | Po 29 | −0.0002 −0.0200 −0.0000 | 1.05 | 5.829 | 16 |
| 204 | Po 29 | −0.0016 −0.0045 −0.0194 | 1.00 | 5.031 | 17 |
| 205 | Po 30 | −0.0200 −0.0000 0.0000 | 0.93 | 6.166 | 18 |
| 206 | Po 30 | −0.0002 −0.0200 −0.0000 | 1.57 | 5.993 | 11 |
| 207 | Po 30 | −0.0016 −0.0045 −0.0194 | 0.78 | 6.177 | 11 |
| 208 | Po 31 | −0.0200 −0.0000 0.0000 | 1.14 | 4.936 | 17 |
| 209 | Po 31 | −0.0002 −0.0200 −0.0000 | 0.85 | 4.502 | 11 |
| 210 | Po 31 | −0.0016 −0.0045 −0.0194 | 0.98 | 5.387 | 17 |
| 211 | Po 32 | −0.0200 −0.0000 0.0000 | 0.80 | 4.884 | 16 |
| 212 | Po 32 | −0.0002 −0.0200 −0.0000 | 0.52 | 4.249 | 17 |
| 213 | Po 32 | −0.0016 −0.0045 −0.0194 | 1.27 | 5.706 | 18 |
| 214 | Po 33 | −0.0200 −0.0000 0.0000 | 1.46 | 7.687 | 11 |
| 215 | Po 33 | −0.0002 −0.0200 −0.0000 | 1.27 | 5.329 | 40 |
| 216 | Po 33 | −0.0016 −0.0045 −0.0194 | 1.02 | 4.186 | 15 |
| 217 | Po 34 | −0.0200 −0.0000 0.0000 | 1.50 | 6.273 | 40 |
| 218 | Po 34 | −0.0002 −0.0200 −0.0000 | 1.17 | 6.316 | 17 |
| 219 | Po 34 | −0.0016 −0.0045 −0.0194 | 2.03 | 6.933 | 26 |
| 220 | Po 35 | −0.0200 −0.0000 0.0000 | 0.83 | 5.958 | 11 |
| 221 | Po 35 | −0.0002 −0.0200 −0.0000 | 0.86 | 5.295 | 14 |
| 222 | Po 35 | −0.0016 −0.0045 −0.0194 | 0.83 | 4.102 | 17 |
| 223 | Po 36 | −0.0200 −0.0000 0.0000 | 0.87 | 4.890 | 27 |
| 224 | Po 36 | −0.0002 −0.0200 −0.0000 | 1.14 | 4.653 | 11 |
| 225 | Po 36 | −0.0016 −0.0045 −0.0194 | 0.74 | 5.044 | 5 |
| 226 | Po 37 | −0.0200 −0.0000 0.0000 | 1.32 | 7.470 | 18 |
| 227 | Po 37 | −0.0002 −0.0200 −0.0000 | 1.16 | 6.152 | 11 |
| 228 | Po 37 | −0.0016 −0.0045 −0.0194 | 0.78 | 4.817 | 5 |
| 229 | Po 38 | −0.0200 −0.0000 0.0000 | 1.34 | 6.154 | 22 |
| 230 | Po 38 | −0.0002 −0.0200 −0.0000 | 0.89 | 5.121 | 16 |
| 231 | Po 38 | −0.0016 −0.0045 −0.0194 | 0.88 | 4.700 | 40 |
| 232 | Po 39 | −0.0200 −0.0000 0.0000 | 0.85 | 5.065 | 17 |
| 233 | Po 39 | −0.0002 −0.0200 −0.0000 | 0.99 | 4.190 | 18 |
| 234 | Po 39 | −0.0016 −0.0045 −0.0194 | 1.15 | 5.317 | 11 |

## The run that the report quotes

```
DAV:   5    -0.132240944589E+04   -0.97162E-03   -0.12147E-02 11440   0.433E-01    0.225E-01
DAV:   6    -0.132240940437E+04    0.41529E-04   -0.34587E-03 11448   0.219E-01    0.112E-01
DAV:   7    -0.132240939100E+04    0.13370E-04   -0.64828E-04 11768   0.809E-02    0.556E-02
DAV:   8    -0.132240939479E+04   -0.37914E-05   -0.98194E-05 11104   0.523E-02    0.286E-02
DAV:   9    -0.132240939947E+04   -0.46852E-05   -0.25876E-05  8776   0.186E-02    0.809E-03
DAV:  10    -0.132240939354E+04    0.59276E-05   -0.11629E-05  8336   0.135E-02    0.286E-03
DAV:  11    -0.132240939388E+04   -0.33814E-06   -0.16227E-06  5744   0.688E-03
   1 F= -.13224094E+04 E0= -.13224052E+04  d E =-.839877E-02
```

```
  FREE ENERGIE OF THE ION-ELECTRON SYSTEM (eV)
  ---------------------------------------------------
  free  energy   TOTEN  =     -1322.40939388 eV

  energy  without entropy=    -1322.40099512  energy(sigma->0) =    -1322.40519450
 POSITION                                       TOTAL-FORCE (eV/Angst)
 -----------------------------------------------------------------------------------
      7.47261     10.54208     11.41531         0.003963      0.006211      0.010949
      6.19782      6.97221      0.29254         0.004325      0.004959     -0.005155
      2.52903      7.05925     11.43152         0.009468      0.000072      0.010148
      1.09849      3.71905      9.39209        -0.002194      0.001204     -0.002102
      1.23009      3.50071      0.27546         0.000128      0.004143      0.007022
      1.19613      3.63133     13.56494        -0.004471     -0.003656      0.014614
      6.16208      7.04169     13.51812         0.013652     -0.006098      0.023138
      3.88231     10.55072      0.23542        -0.002794     -0.001494      0.000923
      3.88620     10.59258     13.48883        -0.016039      0.024808      0.036600
      1.28574      8.85183     13.54153        -0.000262     -0.006184     -0.000650
      1.35062      8.73270      0.08313        -0.003369      0.001748      0.001583
      2.36596     12.30380     11.54239         0.003402      0.001233     -0.010579
      5.01807      8.89143     11.61515        -0.008709     -0.036890     -0.165857
      5.01478      8.73229      2.24552        -0.001223     -0.012413      0.001796
      1.33025      8.82741      9.52860         0.014007     -0.010963      0.007930
      5.04949      8.80381      6.80927         0.000486     -0.010809      0.028230
      7.66018      5.34206     11.56887         0.002095     -0.005020     -0.013913
      3.67938      5.43035     13.63685        -0.010993     -0.003539     -0.009581
      3.73027      5.32173      0.09781        -0.000168      0.001330      0.035050
      7.52704      5.28526      2.21699        -0.001942      0.007033     -0.010308
      3.40301      5.27701      9.28847         0.001243      0.013298     -0.001274
      7.54536      5.05271      7.04296         0.020904      0.024720      0.011911
      6.37987     12.20576     13.64330         0.009446      0.018041     -0.006843
      6.18898      1.75672      0.11795         0.001277     -0.001871     -0.007704
      2.47114      1.74575      2.17220         0.006251     -0.001208      0.006652
      6.63777     12.29205      9.27751        -0.010347     -0.004933      0.006530
      6.22295      1.76818      4.77039         0.008817     -0.004024      0.006093
      6.25787      6.93562      4.68200         0.006740     -0.003928     -0.001170
      7.60757     10.42524      2.52105        -0.000314     -0.007414     -0.000257
      6.17890      7.02341      9.21661        -0.026418      0.035681     -0.005927
      7.74269     10.48671      6.94610         0.009752     -0.002799     -0.008118
      1.36873      3.52686      4.63984        -0.005814     -0.017879      0.006861
      2.51958      7.00427      2.54223        -0.003944      0.011328      0.005212
      4.94550      3.54566     11.40924         0.012771     -0.005426      0.036106
      2.42343      7.11002      6.95166        -0.016514     -0.010187      0.001301
      3.69403     10.51464      4.62767        -0.008320      0.011862     -0.019663
      4.92568      3.59715      2.53433        -0.009593     -0.000982     -0.009515
      3.80398     10.67794      9.15007         0.013898     -0.017404      0.018220
      4.82856      3.45365      7.03517        -0.009198      0.007449      0.001747
 -----------------------------------------------------------------------------------
    total drift:                               -0.003180      0.000926     -0.000453
```

## Frequencies at the wave vectors that the supercell holds, in THz
